# Charges and bonding: MnVFeCl8, polymorph S30

The nominal charges in MnVFeCl8 are Mn +2, V +4, Fe +2 and Cl -1.

Charges and bonding of MnVFeCl8 in polymorph S30
Structure: S30 (P1), 44 atoms
Spins: collinear, with opposed sublattices, the lowest order found in this cell; U − J: V 1.5 eV, Mn 1.7 eV, Fe 2.5 eV, as calculated in VASP for this composition (for V chosen within the range tried to match half of HSE06's gap; for Mn and Fe chosen within the range tried to match HSE06's moment)
Method: Bader basins of the density in r²SCAN+U with rVV10, by critic2

Bader charges (e) and basin volumes (Å³), as each element's mean (± is the change with lighter settings and to HSE06, and at least 0.01)
Mn: +1.44 ± 0.01, nominal charge +2, volume 11.0
V: +1.78 ± 0.01, nominal charge +4, volume 9.3
Fe: +1.69 ± 0.01, nominal charge +2, volume 9.1
Cl: -0.61 ± 0.01, nominal charge -1, volume 27.8, sites from -0.69 to -0.56
Nominal charges are assumed with the formula, for every polymorph alike, and need not be this structure's oxidation states

Hirshfeld charges (e), as each element's mean
Mn +0.23, V +0.24, Fe +0.39, Cl -0.11

Least density on the line between neighbours (e/Å³), as a mean, with their mean distance and the ELF there
Fe–Cl: 0.43 at 2.39 Å, ELF 0.30
V–Cl: 0.41 at 2.39 Å, ELF 0.18
Mn–Cl: 0.31 at 2.52 Å, ELF 0.21

Range of the smooth density's electrostatic energy at the nuclei, among each element's sites (eV; not core levels: no exchange, correlation or one-centre terms)
Mn 0.03, V 0.09, Fe 0.04, Cl 0.58

Moments of 0.1 μB or more, in spheres (radii Cl 1.05 Å, V 1.05 Å, Mn 1.11 Å, Fe 1.06 Å; the spin outside is missed, so projected moments can be larger)
Mn +4.43, +4.43, +4.43, +4.43; V +1.75, +1.73, +1.75, +1.73; Fe -4.08, -4.08, -4.08, -4.08; Cl -0.20, -0.10, -0.20, -0.12, -0.11, -0.11, -0.20, -0.10, -0.20, -0.12, -0.11, -0.11

Wall time and hardware
r²SCAN+rVV10+U, self-consistent (for the charges), in VASP at 600 eV, 44 atoms of S30 (P1), 8 k-points, 244 bands: 2842 s on 16 CPU cores (AMD EPYC)
r²SCAN+rVV10+U, ELF of converged orbitals (for the charges), in VASP at 600 eV, 44 atoms of S30 (P1), 8 k-points, 244 bands: 17 s on 16 CPU cores (AMD EPYC)
r²SCAN+U, self-consistent (for the charges' error bars), in VASP at 500 eV, 44 atoms of S30 (P1), 2 k-points, 244 bands: 920 s on 16 CPU cores (AMD EPYC)
HSE06, self-consistent from converged r²SCAN+U orbitals (for the charges' error bars), in VASP at 500 eV, 44 atoms of S30 (P1), 2 k-points, 240 bands: 1943 s on 16 CPU cores (AMD EPYC)
Bader basins in critic2, 44 atoms of S30 (P1), grid 108×216×240: 15.9 s with 16 CPU threads (AMD EPYC)
Hirshfeld charges in critic2, 44 atoms of S30 (P1), grid 108×216×240: 19.0 s with 16 CPU threads (AMD EPYC)
